# Thermal expansion and heat capacity: Fr3Pd5, polymorph S20

Fr3Pd5 is treated as an alloy, with no charges.

Thermal expansion and heat capacity of polymorph S20, from harmonic phonons in PET-MAD
| At 300 K | Value | Error bar | The bar covers |
| --- | --- | --- | --- |
| Volume expansion, first order (10⁻⁶/K) | 68.9 | ±11.4 | supercell, mesh and strain; the potential against DFT |
| Grüneisen parameter, αBV/Cv | 1.14 | ±0.06 | supercell, mesh and strain; the potential against DFT |
| Cp (J/(K mol of atoms)) | 25.05 | ±0.18 | supercell, mesh and strain; the expansion's bar |
| Vibrational entropy (J/(K mol of atoms)) | 49.94 | ±1.30 | supercell, mesh and strain; the potential against DFT |
| Static bulk modulus (GPa) | 18.3 | ±1.8 | supercell, mesh and strain; the potential against DFT |
| Cp (J/(g K)) | 0.167 | ±0.001 | supercell, mesh and strain; the expansion's bar |
| Debye temperature of the hot limit, from the mean square frequency (K) | 214 | not calculated | nothing |

Linear expansion of S20 at 300 K, to first order (10⁻⁶/K)
| Run | Along a | Along b | Along c | Least principal value | Middle | Greatest |
| --- | --- | --- | --- | --- | --- | --- |
| Main | 19.5 | 47.3 | 3.1 | −10.3 | 19.3 | 59.9 |
| Repeated with other settings | 19.5 | 45.1 | 2.9 | −9.8 | 19.3 | 57.0 |

Against temperature
| T (K) | Volume expansion, first order (10⁻⁶/K) | Volume expansion, quasi-harmonic over volume (10⁻⁶/K) | Cp, first order (J/(g K)) | Bulk modulus, quasi-harmonic over volume (GPa) |
| --- | --- | --- | --- | --- |
| 100 | 61.4 | none | 0.138 | none |
| 200 | 67.5 | none | 0.160 | none |
| 300 | 68.9 | none | 0.167 | none |
| 400 | 69.4 | none | 0.170 | none |

Sources of the error bar on the first-order volume expansion of S20, added in quadrature
| Source | Arithmetic | Change (10⁻⁶/K) |
| --- | --- | --- |
| supercell, mesh and strain | 66.55 − 68.89 | −2.34 |
| the potential against DFT | 68.89 × (1.11²/1.06 − 1) | 11.18 |

Limits and warnings
No bar covers anharmonicity beyond the quasi-harmonic level or the functional's error. The test against DFT enters only as overall ratios of the forces in a fixed cell, and strains nothing, so the potential's error can be far over these bars, most of all in the bulk modulus.
For S20 the route over volume gave too little to compare with, so the expansion's bar lacks the two theories' difference, which may be its largest part.
For Fr in S20 44% of the rms force isn't harmonic at 600 K, so that element's motion is rough from there.
Values above room temperature assume that the phase survives. The electrons' heat capacity is left out.

Potential
The potential here is PET-MAD (pet-mad-s v1.6.0), an open one that learned r²SCAN and covers these elements. It has no spin–orbit coupling, and no bar covers that. Fr is given a mass of 223.02, and the heat and damage of radioactive decay are left out.

Wall time and hardware
The relaxation and the phonons at rest, under strain and at each volume, with their tests, in PET-MAD, for S20 (16 atoms in the cell): 339 s on 60 CPU cores, of which the potential used 32.
